# Phonons of S1 in DFT: Ga2Sb5F21

Calculated with VASP (r²SCAN+rVV10) and phonopy.

## The displacements

| Run | Atom | Displacement (Å) | Energy above the undisplaced cell (meV) | Restoring force over displacement (eV/Å²) | Electronic steps |
| --- | --- | --- | --- | --- | --- |
| 1 | F 1 | −0.0129 −0.0153 0.0001 | 1.24 | 5.842 | 21 |
| 2 | F 1 | −0.0128 0.0153 −0.0001 | 3.04 | 15.750 | 29 |
| 3 | F 1 | −0.0083 0.0016 −0.0182 | 0.62 | 9.065 | 54 |
| 4 | F 4 | −0.0129 −0.0153 0.0001 | 0.88 | 5.468 | 34 |
| 5 | F 4 | −0.0128 0.0153 −0.0001 | 0.99 | 6.707 | 32 |
| 6 | F 4 | −0.0083 0.0016 −0.0182 | 2.68 | 15.209 | 35 |
| 7 | F 7 | −0.0129 −0.0153 0.0001 | 2.03 | 10.909 | 35 |
| 8 | F 7 | −0.0128 0.0153 −0.0001 | 1.42 | 7.731 | 41 |
| 9 | F 7 | −0.0083 0.0016 −0.0182 | 1.29 | 7.579 | 46 |
| 10 | F 10 | −0.0129 −0.0153 0.0001 | 0.24 | 2.831 | 53 |
| 11 | F 10 | −0.0128 0.0153 −0.0001 | 1.87 | 13.572 | 35 |
| 12 | F 10 | −0.0083 0.0016 −0.0182 | 0.35 | 3.375 | 39 |
| 13 | F 13 | −0.0129 −0.0153 0.0001 | 2.90 | 15.715 | 25 |
| 14 | F 13 | −0.0128 0.0153 −0.0001 | −0.14 | 5.809 | 38 |
| 15 | F 13 | −0.0083 0.0016 −0.0182 | 0.70 | 4.084 | 36 |
| 16 | F 16 | −0.0129 −0.0153 0.0001 | 0.65 | 5.717 | 25 |
| 17 | F 16 | −0.0128 0.0153 −0.0001 | 0.70 | 5.647 | 25 |
| 18 | F 16 | −0.0083 0.0016 −0.0182 | 2.65 | 14.313 | 37 |
| 19 | F 19 | −0.0129 −0.0153 0.0001 | 2.22 | 11.513 | 27 |
| 20 | F 19 | −0.0128 0.0153 −0.0001 | 0.97 | 4.622 | 34 |
| 21 | F 19 | −0.0083 0.0016 −0.0182 | 0.84 | 8.884 | 35 |
| 22 | F 22 | −0.0129 −0.0153 0.0001 | 0.73 | 3.631 | 31 |
| 23 | F 22 | −0.0128 0.0153 −0.0001 | 2.83 | 11.399 | 30 |
| 24 | F 22 | −0.0083 0.0016 −0.0182 | 1.51 | 9.394 | 30 |
| 25 | F 25 | −0.0129 −0.0153 0.0001 | 0.50 | 4.618 | 24 |
| 26 | F 25 | −0.0128 0.0153 −0.0001 | 2.50 | 11.511 | 40 |
| 27 | F 25 | −0.0083 0.0016 −0.0182 | 0.55 | 4.270 | 35 |
| 28 | F 28 | −0.0129 −0.0153 0.0001 | 2.76 | 10.755 | 39 |
| 29 | F 28 | −0.0128 0.0153 −0.0001 | 0.66 | 3.531 | 48 |
| 30 | F 28 | −0.0083 0.0016 −0.0182 | 2.09 | 11.417 | 29 |
| 31 | F 31 | −0.0129 −0.0153 0.0001 | 0.23 | 2.598 | 53 |
| 32 | F 31 | −0.0128 0.0153 −0.0001 | 2.13 | 13.111 | 31 |
| 33 | F 31 | −0.0083 0.0016 −0.0182 | 0.36 | 3.583 | 34 |
| 34 | F 34 | −0.0129 −0.0153 0.0001 | 2.14 | 11.394 | 37 |
| 35 | F 34 | −0.0128 0.0153 −0.0001 | −0.02 | 3.629 | 42 |
| 36 | F 34 | −0.0083 0.0016 −0.0182 | 0.82 | 5.230 | 48 |
| 37 | F 37 | −0.0129 −0.0153 0.0001 | 2.46 | 13.129 | 38 |
| 38 | F 37 | −0.0128 0.0153 −0.0001 | 0.27 | 2.599 | 32 |
| 39 | F 37 | −0.0083 0.0016 −0.0182 | 0.87 | 6.413 | 46 |
| 40 | F 40 | −0.0129 −0.0153 0.0001 | 1.15 | 5.243 | 34 |
| 41 | F 40 | −0.0128 0.0153 −0.0001 | 0.93 | 5.231 | 31 |
| 42 | F 40 | −0.0083 0.0016 −0.0182 | 1.82 | 7.144 | 29 |
| 43 | F 43 | −0.0129 −0.0153 0.0001 | 0.51 | 3.532 | 29 |
| 44 | F 43 | −0.0128 0.0153 −0.0001 | 1.99 | 10.775 | 32 |
| 45 | F 43 | −0.0083 0.0016 −0.0182 | 0.29 | 5.478 | 28 |
| 46 | F 46 | −0.0129 −0.0153 0.0001 | 0.81 | 5.667 | 30 |
| 47 | F 46 | −0.0128 0.0153 −0.0001 | 1.25 | 5.699 | 27 |
| 48 | F 46 | −0.0083 0.0016 −0.0182 | 1.12 | 5.313 | 29 |
| 49 | F 49 | −0.0129 −0.0153 0.0001 | 1.68 | 13.613 | 22 |
| 50 | F 49 | −0.0128 0.0153 −0.0001 | 0.23 | 2.856 | 25 |
| 51 | F 49 | −0.0083 0.0016 −0.0182 | 1.38 | 7.925 | 40 |
| 52 | F 52 | −0.0129 −0.0153 0.0001 | 1.31 | 6.672 | 25 |
| 53 | F 52 | −0.0128 0.0153 −0.0001 | 1.07 | 5.470 | 31 |
| 54 | F 52 | −0.0083 0.0016 −0.0182 | 0.63 | 4.246 | 50 |
| 55 | F 55 | −0.0129 −0.0153 0.0001 | 1.07 | 11.656 | 43 |
| 56 | F 55 | −0.0128 0.0153 −0.0001 | 0.82 | 5.090 | 47 |
| 57 | F 55 | −0.0083 0.0016 −0.0182 | 0.69 | 5.408 | 26 |
| 58 | F 58 | −0.0129 −0.0153 0.0001 | 1.25 | 7.775 | 26 |
| 59 | F 58 | −0.0128 0.0153 −0.0001 | 2.11 | 10.722 | 35 |
| 60 | F 58 | −0.0083 0.0016 −0.0182 | 0.56 | 3.156 | 37 |
| 61 | F 61 | −0.0129 −0.0153 0.0001 | 0.97 | 5.063 | 58 |
| 62 | F 61 | −0.0128 0.0153 −0.0001 | 1.90 | 11.456 | 30 |
| 63 | F 61 | −0.0083 0.0016 −0.0182 | 2.60 | 14.494 | 30 |
| 64 | Ga 64 | −0.0129 −0.0153 0.0001 | 4.57 | 22.423 | 32 |
| 65 | Ga 64 | −0.0128 0.0153 −0.0001 | 3.58 | 21.008 | 32 |
| 66 | Ga 64 | −0.0083 0.0016 −0.0182 | 3.62 | 20.424 | 21 |
| 67 | Ga 67 | −0.0129 −0.0153 0.0001 | 3.77 | 20.748 | 68 |
| 68 | Ga 67 | −0.0128 0.0153 −0.0001 | 4.59 | 20.586 | 29 |
| 69 | Ga 67 | −0.0083 0.0016 −0.0182 | 5.04 | 24.491 | 38 |
| 70 | Sb 70 | −0.0129 −0.0153 0.0001 | 4.08 | 21.684 | 29 |
| 71 | Sb 70 | −0.0128 0.0153 −0.0001 | 3.21 | 17.184 | 49 |
| 72 | Sb 70 | −0.0083 0.0016 −0.0182 | 3.34 | 16.877 | 52 |
| 73 | Sb 73 | −0.0129 −0.0153 0.0001 | 3.80 | 19.463 | 43 |
| 74 | Sb 73 | −0.0128 0.0153 −0.0001 | 3.64 | 19.517 | 44 |
| 75 | Sb 73 | −0.0083 0.0016 −0.0182 | 3.94 | 21.510 | 55 |
| 76 | Sb 76 | −0.0129 −0.0153 0.0001 | 3.81 | 20.170 | 24 |
| 77 | Sb 76 | −0.0128 0.0153 −0.0001 | 3.96 | 26.059 | 37 |
| 78 | Sb 76 | −0.0083 0.0016 −0.0182 | 3.23 | 18.300 | 29 |
| 79 | Sb 79 | −0.0129 −0.0153 0.0001 | 5.17 | 25.860 | 34 |
| 80 | Sb 79 | −0.0128 0.0153 −0.0001 | 3.75 | 20.190 | 26 |
| 81 | Sb 79 | −0.0083 0.0016 −0.0182 | 2.30 | 13.415 | 46 |
| 82 | Sb 82 | −0.0129 −0.0153 0.0001 | 3.42 | 17.192 | 45 |
| 83 | Sb 82 | −0.0128 0.0153 −0.0001 | 4.18 | 21.667 | 38 |
| 84 | Sb 82 | −0.0083 0.0016 −0.0182 | 3.02 | 16.383 | 45 |
| 85 | F 1 | 0.0129 0.0153 −0.0001 | 0.65 | 5.745 | 36 |
| 86 | F 1 | 0.0128 −0.0153 0.0001 | 3.07 | 16.957 | 29 |
| 87 | F 1 | 0.0083 −0.0016 0.0182 | 1.46 | 9.282 | 34 |
| 88 | F 4 | 0.0129 0.0153 −0.0001 | 0.21 | 5.435 | 58 |
| 89 | F 4 | 0.0128 −0.0153 0.0001 | 1.24 | 6.804 | 45 |
| 90 | F 4 | 0.0083 −0.0016 0.0182 | 2.95 | 16.845 | 48 |
| 91 | F 7 | 0.0129 0.0153 −0.0001 | 2.06 | 11.455 | 47 |
| 92 | F 7 | 0.0128 −0.0153 0.0001 | 1.91 | 8.088 | 39 |
| 93 | F 7 | 0.0083 −0.0016 0.0182 | 1.56 | 7.714 | 35 |
| 94 | F 10 | 0.0129 0.0153 −0.0001 | 0.19 | 2.828 | 34 |
| 95 | F 10 | 0.0128 −0.0153 0.0001 | 2.75 | 14.950 | 32 |
| 96 | F 10 | 0.0083 −0.0016 0.0182 | 0.33 | 3.382 | 29 |
| 97 | F 13 | 0.0129 0.0153 −0.0001 | 2.98 | 16.881 | 38 |
| 98 | F 13 | 0.0128 −0.0153 0.0001 | 1.21 | 5.731 | 30 |
| 99 | F 13 | 0.0083 −0.0016 0.0182 | 0.79 | 4.179 | 34 |
| 100 | F 16 | 0.0129 0.0153 −0.0001 | 0.76 | 5.634 | 27 |
| 102 | F 16 | 0.0083 −0.0016 0.0182 | 1.55 | 16.111 | 24 |
| 103 | F 19 | 0.0129 0.0153 −0.0001 | 2.13 | 12.405 | 44 |
| 104 | F 19 | 0.0128 −0.0153 0.0001 | 0.49 | 4.614 | 31 |
| 105 | F 19 | 0.0083 −0.0016 0.0182 | 1.47 | 9.197 | 28 |
| 106 | F 22 | 0.0129 0.0153 −0.0001 | 0.75 | 3.640 | 56 |
| 107 | F 22 | 0.0128 −0.0153 0.0001 | 1.86 | 10.690 | 36 |
| 108 | F 22 | 0.0083 −0.0016 0.0182 | 1.48 | 9.572 | 30 |
| 109 | F 25 | 0.0129 0.0153 −0.0001 | 0.70 | 4.642 | 29 |
| 110 | F 25 | 0.0128 −0.0153 0.0001 | 1.97 | 12.342 | 41 |
| 111 | F 25 | 0.0083 −0.0016 0.0182 | 0.60 | 4.256 | 31 |
| 112 | F 28 | 0.0129 0.0153 −0.0001 | 2.05 | 10.029 | 29 |
| 113 | F 28 | 0.0128 −0.0153 0.0001 | 0.67 | 3.531 | 26 |
| 114 | F 28 | 0.0083 −0.0016 0.0182 | 2.20 | 11.942 | 47 |
| 115 | F 31 | 0.0129 0.0153 −0.0001 | 0.47 | 2.534 | 73 |
| 116 | F 31 | 0.0128 −0.0153 0.0001 | 2.37 | 14.272 | 29 |
| 117 | F 31 | 0.0083 −0.0016 0.0182 | 0.98 | 3.556 | 26 |
| 118 | F 34 | 0.0129 0.0153 −0.0001 | 1.91 | 10.733 | 42 |
| 119 | F 34 | 0.0128 −0.0153 0.0001 | 0.28 | 3.628 | 48 |
| 120 | F 34 | 0.0083 −0.0016 0.0182 | 1.08 | 5.051 | 33 |
| 121 | F 37 | 0.0129 0.0153 −0.0001 | 2.55 | 14.282 | 51 |
| 122 | F 37 | 0.0128 −0.0153 0.0001 | 0.02 | 2.532 | 31 |
| 123 | F 37 | 0.0083 −0.0016 0.0182 | 1.25 | 6.638 | 30 |
| 124 | F 40 | 0.0129 0.0153 −0.0001 | 0.83 | 5.220 | 33 |
| 125 | F 40 | 0.0128 −0.0153 0.0001 | 0.41 | 5.231 | 24 |
| 126 | F 40 | 0.0083 −0.0016 0.0182 | 0.91 | 7.208 | 39 |
| 127 | F 43 | 0.0129 0.0153 −0.0001 | 0.57 | 3.544 | 36 |
| 128 | F 43 | 0.0128 −0.0153 0.0001 | 1.91 | 10.151 | 33 |
| 129 | F 43 | 0.0083 −0.0016 0.0182 | 0.86 | 5.447 | 48 |
| 130 | F 46 | 0.0129 0.0153 −0.0001 | 1.03 | 5.602 | 29 |
| 131 | F 46 | 0.0128 −0.0153 0.0001 | 0.15 | 5.628 | 40 |
| 132 | F 46 | 0.0083 −0.0016 0.0182 | −0.11 | 5.196 | 39 |
| 133 | F 49 | 0.0129 0.0153 −0.0001 | 2.24 | 14.901 | 26 |
| 134 | F 49 | 0.0128 −0.0153 0.0001 | 0.30 | 2.829 | 53 |
| 135 | F 49 | 0.0083 −0.0016 0.0182 | 1.43 | 8.153 | 59 |
| 136 | F 52 | 0.0129 0.0153 −0.0001 | 1.37 | 6.771 | 27 |
| 137 | F 52 | 0.0128 −0.0153 0.0001 | 0.71 | 5.428 | 40 |
| 138 | F 52 | 0.0083 −0.0016 0.0182 | 0.34 | 4.285 | 25 |
| 139 | F 55 | 0.0129 0.0153 −0.0001 | 1.18 | 12.144 | 28 |
| 140 | F 55 | 0.0128 −0.0153 0.0001 | 0.37 | 5.191 | 46 |
| 141 | F 55 | 0.0083 −0.0016 0.0182 | 1.46 | 5.279 | 38 |
| 142 | F 58 | 0.0129 0.0153 −0.0001 | 1.41 | 8.154 | 33 |
| 143 | F 58 | 0.0128 −0.0153 0.0001 | 1.36 | 11.374 | 25 |
| 144 | F 58 | 0.0083 −0.0016 0.0182 | 0.53 | 3.168 | 43 |
| 145 | F 61 | 0.0129 0.0153 −0.0001 | 0.70 | 5.147 | 38 |
| 146 | F 61 | 0.0128 −0.0153 0.0001 | 2.23 | 12.207 | 39 |
| 147 | F 61 | 0.0083 −0.0016 0.0182 | 2.72 | 13.875 | 57 |
| 148 | Ga 64 | 0.0129 0.0153 −0.0001 | 3.80 | 20.986 | 35 |
| 149 | Ga 64 | 0.0128 −0.0153 0.0001 | 3.67 | 20.311 | 31 |
| 150 | Ga 64 | 0.0083 −0.0016 0.0182 | 3.83 | 20.397 | 42 |
| 151 | Ga 67 | 0.0129 0.0153 −0.0001 | 3.93 | 20.963 | 26 |
| 152 | Ga 67 | 0.0128 −0.0153 0.0001 | 4.30 | 23.110 | 35 |
| 153 | Ga 67 | 0.0083 −0.0016 0.0182 | 3.90 | 24.500 | 28 |
| 154 | Sb 70 | 0.0129 0.0153 −0.0001 | 4.08 | 20.341 | 34 |
| 155 | Sb 70 | 0.0128 −0.0153 0.0001 | 2.38 | 16.014 | 23 |
| 156 | Sb 70 | 0.0083 −0.0016 0.0182 | 2.97 | 16.410 | 30 |
| 157 | Sb 73 | 0.0129 0.0153 −0.0001 | 3.81 | 19.019 | 34 |
| 158 | Sb 73 | 0.0128 −0.0153 0.0001 | 3.39 | 19.034 | 32 |
| 159 | Sb 73 | 0.0083 −0.0016 0.0182 | 3.77 | 20.022 | 31 |
| 160 | Sb 76 | 0.0129 0.0153 −0.0001 | 3.73 | 19.095 | 36 |
| 161 | Sb 76 | 0.0128 −0.0153 0.0001 | 4.44 | 24.498 | 45 |
| 162 | Sb 76 | 0.0083 −0.0016 0.0182 | 3.25 | 17.774 | 27 |
| 163 | Sb 79 | 0.0129 0.0153 −0.0001 | 4.24 | 24.721 | 27 |
| 164 | Sb 79 | 0.0128 −0.0153 0.0001 | 3.34 | 19.050 | 29 |
| 165 | Sb 79 | 0.0083 −0.0016 0.0182 | 1.96 | 12.815 | 30 |
| 166 | Sb 82 | 0.0129 0.0153 −0.0001 | 3.37 | 16.199 | 28 |
| 167 | Sb 82 | 0.0128 −0.0153 0.0001 | 4.01 | 20.286 | 37 |
| 168 | Sb 82 | 0.0083 −0.0016 0.0182 | 2.97 | 15.633 | 32 |

## The run that the report quotes

```
DAV:  32    -0.840453524297E+03    0.24193E-04   -0.22934E-06   712   0.157E-02    0.267E-02
DAV:  33    -0.840453491895E+03    0.32403E-04   -0.15910E-06   688   0.118E-02    0.142E-02
DAV:  34    -0.840453476007E+03    0.15888E-04   -0.14860E-06   688   0.150E-02    0.839E-03
DAV:  35    -0.840453470317E+03    0.56893E-05   -0.13709E-06   688   0.106E-02    0.675E-03
DAV:  36    -0.840453461677E+03    0.86402E-05   -0.13169E-06   688   0.136E-02    0.387E-03
DAV:  37    -0.840453459149E+03    0.25278E-05   -0.12758E-06   688   0.990E-03    0.355E-03
DAV:  38    -0.840453458824E+03    0.32541E-06   -0.12229E-06   688   0.129E-02
   1 F= -.84045346E+03 E0= -.84045346E+03  d E =-.442709E-27
```

```
  FREE ENERGIE OF THE ION-ELECTRON SYSTEM (eV)
  ---------------------------------------------------
  free  energy   TOTEN  =      -840.45345882 eV

  energy  without entropy=     -840.45345882  energy(sigma->0) =     -840.45345882
 POSITION                                       TOTAL-FORCE (eV/Angst)
 -----------------------------------------------------------------------------------
    -10.84306     -3.95395     -1.00599         0.002904     -0.005034      0.006161
     -6.16042     -3.95757     -1.00544        -0.007424     -0.000666      0.000780
     -8.50050      4.41694     -1.06029        -0.003015     -0.003318     -0.000782
     -9.64534      0.60693     -8.19244        -0.001845      0.000421     -0.000689
     -4.96270      0.60331     -8.19189        -0.000263     -0.000465      0.001024
    -14.32797      0.61054     -8.19299        -0.002897      0.000640     -0.002650
    -11.07082     -5.78791     -6.67739         0.002862     -0.013337     -0.005276
    -13.41090      2.58660     -6.73224        -0.000149      0.010098     -0.000991
     -8.72826      2.58298     -6.73169        -0.002760      0.005402     -0.002630
    -16.64150      0.94815     -9.50717         0.007746     -0.005377     -0.001926
    -11.95887      0.94453     -9.50662         0.005133     -0.005901     -0.000749
     -7.27623      0.94091     -9.50607         0.002461      0.001376     -0.000428
     -8.50356     -4.30375     -2.36228         0.002997      0.002014      0.006531
    -10.84364      4.07076     -2.41713         0.003092      0.004187      0.001742
     -6.16100      4.06714     -2.41658         0.003083      0.001328      0.004526
     -9.02569     -2.91139     -9.36004        -0.000323     -0.001142     -0.003953
    -11.36577      5.46311     -9.41489         0.004864     -0.000529      0.001614
    -13.70832     -2.90777     -9.36059        -0.149283      0.025853     -0.187416
    -12.40582     -1.98361     -0.86993         0.011797      0.007187      0.001927
     -7.72318     -1.98723     -0.86938         0.003634      0.002068      0.002498
     -3.04055     -1.99085     -0.86883         0.007399      0.005942     -0.004068
     -9.14801     -5.86651     -4.96630         0.005919     -0.007419      0.005640
    -11.48809      2.50799     -5.02116         0.002269     -0.001597      0.001311
     -6.80546      2.50437     -5.02060         0.002247     -0.006486      0.004184
     -3.04548      2.09623     -2.55232         0.004513     -0.005321      0.009353
    -12.41075      2.10347     -2.55342         0.005511     -0.006817      0.001875
     -7.72812      2.09985     -2.55287         0.006859     -0.008628      0.000014
     -9.07678     -3.15322     -4.80029         0.015719      0.007945      0.011785
    -11.41686      5.22128     -4.85514         0.001282      0.003064     -0.001813
     -6.73423      5.21766     -4.85459        -0.000859      0.003216      0.005972
     -9.56412     -1.79754     -2.69194        -0.003104     -0.001865      0.001491
     -4.88149     -1.80116     -2.69139        -0.005766     -0.001737     -0.000517
     -7.22157      6.57334     -2.74624        -0.008141     -0.000208      0.000746
    -11.48419     -1.50635     -8.70190        -0.000331      0.009886     -0.018100
     -6.80156     -1.50997     -8.70135        -0.001896     -0.000355     -0.001255
     -9.14164      6.86454     -8.75620         0.001557     -0.004645     -0.000788
     -4.88321      1.90951     -0.72556         0.010854      0.005991      0.003979
     -7.22577     -6.46138     -0.67126        -0.007560      0.004375      0.000378
     -9.56585      1.91313     -0.72611        -0.004367      0.002011     -0.000497
    -11.18823      0.06094     -1.71164         0.003446      0.001582      0.009256
     -6.50560      0.05732     -1.71109         0.002081      0.001015      0.008825
     -1.82296      0.05370     -1.71054         0.000899      0.005999      0.004813
    -11.41534     -4.21964     -8.86565        -0.000972     -0.009038     -0.015315
    -13.75542      4.15486     -8.92050         0.001020     -0.001932     -0.000088
     -9.07279      4.15124     -8.91995         0.007530     -0.000809     -0.002880
    -11.37015     -4.46336     -4.31038        -0.003678     -0.001945      0.017166
     -6.68752     -4.46698     -4.30983        -0.000640      0.002813      0.003140
     -9.02759      3.90752     -4.36468        -0.003290      0.002537      0.002792
    -11.95751      0.05632     -4.21541         0.000642      0.002602      0.002404
     -7.27488      0.05270     -4.21485        -0.000568     -0.001106      0.001306
     -2.59224      0.04908     -4.21430        -0.000111      0.000231      0.001912
     -9.64325      0.39207     -5.52547         0.002561      0.000599     -0.002356
     -4.96061      0.38846     -5.52492         0.001332     -0.002289     -0.001737
    -14.32588      0.39569     -5.52602         0.000882      0.000709     -0.001048
     -8.89834     -4.31243     -7.12975         0.015050     -0.002600     -0.003955
    -11.23842      4.06207     -7.18460         0.003108     -0.001132      0.001973
     -6.55578      4.05845     -7.18405         0.006446      0.020808     -0.023487
    -13.41017     -1.58197     -6.99281         0.014409     -0.020674     -0.036365
     -8.72754     -1.58559     -6.99226         0.006824     -0.002812     -0.004448
    -11.06762      6.78891     -7.04711         0.002397     -0.010663     -0.004437
    -11.23960     -3.05926     -6.53836        -0.067560     -0.010211     -0.097086
     -6.55697     -3.06288     -6.53781         0.003991      0.003557     -0.005855
     -8.89705      5.31162     -6.59266        -0.003124      0.006177     -0.011780
    -10.17977     -4.42026     -5.71247        -0.060840      0.063887     -0.027378
    -12.51985      3.95424     -5.76732        -0.016258      0.013405      0.005760
     -7.83722      3.95062     -5.76677         0.007947      0.020971      0.001577
    -12.52703     -2.94886     -7.97667         0.234476     -0.035939      0.446241
     -7.83614     -2.95404     -7.95797        -0.005768     -0.022067      0.024090
    -10.17622      5.42046     -8.01282        -0.005714     -0.015813      0.024670
     -8.42781     -7.01593     -3.31723        -0.003436      0.004556     -0.011509
    -10.76789      1.35857     -3.37208        -0.005962      0.002882     -0.006648
     -6.08526      1.35495     -3.37153        -0.006561      0.011537     -0.010708
    -12.91954      0.50209     -6.86067         0.000989     -0.016441      0.004731
     -8.23691      0.49847     -6.86012        -0.002301     -0.002005      0.000568
     -3.55427      0.49485     -6.85957        -0.002631      0.017745      0.000151
     -3.18903      2.78750     -0.24921        -0.038730     -0.039411     -0.033068
     -5.53159     -5.58338     -0.19491         0.020028     -0.007315     -0.004095
     -7.87167      2.79112     -0.24976         0.000375      0.002207      0.001363
    -12.55503     -2.67437     -3.17300         0.001181     -0.003284     -0.028561
     -7.87239     -2.67799     -3.17245        -0.007042      0.001893     -0.023321
    -10.21247      5.69651     -3.22730         0.002257      0.001532     -0.005514
    -10.76507     -1.23468     -0.05108        -0.020149      0.005235     -0.016124
     -6.08244     -1.23830     -0.05053         0.005287      0.004995     -0.016518
     -1.39980     -1.24191     -0.04998        -0.004540     -0.014146     -0.007459
 -----------------------------------------------------------------------------------
    total drift:                                0.018050     -0.027318     -0.001390
```

## Frequencies at the wave vectors that the supercell holds, in THz

(0.333, 0.333, −0.333): 1.08 1.33 1.47 1.60 1.72 1.77 1.97 2.11 2.27 2.42 2.61 2.70 2.80 2.96 3.06 3.24 3.30 3.41 3.59 3.69 3.80 3.91 4.03 4.17 4.20 4.47 4.54 4.61 4.76 4.81 4.98 5.20 5.39 5.60 5.71 5.89 6.06 6.23 6.46 6.53 6.71 6.79 6.96 7.03 7.16 7.33 7.54 7.64 7.82 7.91 8.04 8.16 8.35 8.45 8.64 8.86 8.97 9.30 9.43 10.09 10.36 10.69 10.87 11.36 12.01 12.50 13.16 13.68 14.09 14.32 14.50 14.72 15.14 15.20 15.37 15.82 16.26 16.73 17.20 17.59 17.78 17.86 18.14 18.33
